# Searches of neighbouring compositions: Y2Ti3Pb3H30

DFT here is VASP in r²SCAN+rVV10. “The potential” is a learned interatomic potential.

Y3Ti2H17, as DFT relaxed it:
P-421m; a 6.511, b 6.511, c 8.671, α 90.0, β 90.0, γ 90.0
Y 4e 0.770 0.270 0.365
Y 2a 0.000 0.000 0.000
Ti 4e 0.713 0.787 0.258
H 4e 0.133 0.367 0.396
H 8f 0.763 0.025 0.809
H 8f 0.313 0.560 0.585
H 4e 0.287 0.213 0.046
H 8f 0.720 0.532 0.814
H 2c 0.000 0.500 0.686
Y has 12 H at 2.17–2.53 Å; Ti has 9 H at 1.77–2.02 Å.

The relaxation of Y3Ti2H17 on the coarser k-mesh, printed by the script:
step   energy/eV  volume/Å³  force/(eV/Å)  pressure/GPa  cycles
   1   -319.8392    361.112        0.0669         1.253      12
   2  -319.86766    368.382        0.0631         -0.33      11
   3  -319.87199    367.574        0.0082        -0.053      10

VASP's OSZICAR for Y3Ti2H17, on the final 4×4×3 k-mesh:
       N       E                     dE             d eps       ncg     rms          rms(c)
DAV:   1    -0.320028971639E+03   -0.32003E+03   -0.43222E+00  4776   0.121E+01    0.280E+00
DAV:   2    -0.319960658040E+03    0.68314E-01   -0.34777E-01  5104   0.656E+00    0.174E+00
DAV:   3    -0.319929511708E+03    0.31146E-01   -0.68962E-02  5312   0.257E+00    0.691E-01
DAV:   4    -0.319924932211E+03    0.45795E-02   -0.30271E-02  5504   0.835E-01    0.781E-01
DAV:   5    -0.319925136561E+03   -0.20435E-03   -0.19797E-03  5376   0.263E-01    0.717E-01
DAV:   6    -0.319926117196E+03   -0.98063E-03   -0.13471E-03  5368   0.305E-01    0.305E-01
DAV:   7    -0.319925465080E+03    0.65212E-03   -0.70553E-04  5440   0.265E-01    0.461E-01
DAV:   8    -0.319925437320E+03    0.27760E-04   -0.25683E-04  4712   0.565E-02    0.298E-01
DAV:   9    -0.319925435334E+03    0.19858E-05   -0.53957E-06  2664   0.228E-02
   1 F= -.31992544E+03 E0= -.31992544E+03  d E =-.409995E-21

Y4TiH16, as DFT relaxed it:
P1; a 7.096, b 7.308, c 7.373, α 86.3, β 76.0, γ 75.9
Y 0.504 0.703 0.149
Y 0.428 0.297 0.853
Y 0.604 0.150 0.300
Y 0.829 0.857 0.696
Y 0.004 0.700 0.145
Y 0.928 0.304 0.856
Y 0.102 0.142 0.310
Y 0.327 0.855 0.700
Ti 0.218 0.508 0.525
Ti 0.738 0.494 0.476
H 0.880 0.946 0.379
H 0.051 0.056 0.624
H 0.810 0.611 0.973
H 0.600 0.375 0.043
H 0.395 0.143 0.121
H 0.532 0.860 0.883
H 0.204 0.878 0.160
H 0.216 0.108 0.879
H 0.032 0.852 0.876
H 0.292 0.298 0.381
H 0.253 0.574 0.276
H 0.215 0.311 0.677
H 0.295 0.563 0.718
H 0.658 0.439 0.282
H 0.423 0.636 0.463
H 0.473 0.368 0.539
H 0.728 0.123 0.843
H 0.385 0.957 0.385
H 0.330 0.629 0.961
H 0.121 0.396 0.021
H 0.899 0.151 0.124
H 0.633 0.704 0.620
H 0.713 0.895 0.124
H 0.547 0.046 0.618
H 0.930 0.633 0.461
H 0.785 0.240 0.460
H 0.712 0.691 0.324
H 0.677 0.428 0.725
H 0.012 0.565 0.719
H 0.940 0.436 0.282
H 0.135 0.763 0.542
H 0.972 0.366 0.540
Y has 10 or 11 H at 2.14–2.48 Å; Ti has 8 H at 1.74–1.87 Å.

The relaxation of Y4TiH16 on the coarser k-mesh, printed by the script:
step   energy/eV  volume/Å³  force/(eV/Å)  pressure/GPa  cycles
   1    -325.266    354.679        0.2315         1.213       9
   2  -325.28994    361.817        0.1792        -0.361      12
   3  -325.29837    360.117        0.2641        -0.012      11
   4  -325.30399    360.197         0.064        -0.083      10
   5  -325.30426    360.376        0.0297        -0.138      12
   6  -325.34803    360.376        0.1952         -0.09       9
   7  -325.31851    353.214        0.1687         1.432      11
   8  -325.35292    360.008        0.0714        -0.132      11
   9  -325.35324    359.794        0.0386         -0.11      10

VASP's OSZICAR for Y4TiH16, on the final 4×4×3 k-mesh:
       N       E                     dE             d eps       ncg     rms          rms(c)
DAV:   1    -0.325390751947E+03   -0.32539E+03   -0.40715E+00  8920   0.784E+00    0.185E+00
DAV:   2    -0.325377666715E+03    0.13085E-01   -0.28540E-01 10976   0.317E+00    0.108E+00
DAV:   3    -0.325358107783E+03    0.19559E-01   -0.31045E-02 10656   0.135E+00    0.803E-01
DAV:   4    -0.325352783456E+03    0.53243E-02   -0.21736E-02 10952   0.739E-01    0.985E-01
DAV:   5    -0.325353226872E+03   -0.44342E-03   -0.15806E-03 10248   0.188E-01    0.780E-01
DAV:   6    -0.325354025078E+03   -0.79821E-03   -0.14723E-03 10488   0.286E-01    0.706E-01
DAV:   7    -0.325353277534E+03    0.74754E-03   -0.65528E-04 10464   0.239E-01    0.317E-01
DAV:   8    -0.325353247408E+03    0.30126E-04   -0.26385E-04 10264   0.653E-02    0.141E-01
DAV:   9    -0.325353245391E+03    0.20162E-05   -0.63010E-06  4960   0.184E-02
   1 F= -.32535325E+03 E0= -.32535325E+03  d E =-.754526E-13

Y3TiH13, as DFT relaxed it:
P-1; a 3.670, b 6.170, c 12.597, α 94.0, β 92.8, γ 91.4
Y 2i 0.011 0.856 0.630
Y 2i 0.492 0.271 0.099
Y 2i 0.517 0.358 0.632
Ti 2i 0.117 0.224 0.859
H 2i 0.045 0.488 0.140
H 2i 0.675 0.934 0.046
H 2i 0.374 0.414 0.796
H 2i 0.024 0.195 0.712
H 2i 0.576 0.122 0.821
H 2i 0.043 0.913 0.822
H 2i 0.406 0.395 0.944
H 2i 0.536 0.708 0.718
H 2i 0.947 0.258 0.993
H 2i 0.514 0.672 0.548
H 2i 0.977 0.481 0.375
H 2i 0.516 0.017 0.616
H 2i 0.007 0.176 0.548
Y has 11 or 12 H at 2.08–2.53 Å; Ti has 8 H at 1.74–1.95 Å.

The relaxation of Y3TiH13 on the coarser k-mesh, printed by the script:
step   energy/eV  volume/Å³  force/(eV/Å)  pressure/GPa  cycles
   1  -258.60273    279.436        0.0989         1.506      11
   2  -258.63647    284.421        0.0509        -0.098      12
   3  -258.63732    284.131        0.0076        -0.064      12

VASP's OSZICAR for Y3TiH13, on the final 6×4×2 k-mesh:
       N       E                     dE             d eps       ncg     rms          rms(c)
DAV:   1    -0.258899281051E+03   -0.25890E+03   -0.35613E+00  8664   0.121E+01    0.263E+00
DAV:   2    -0.258823863958E+03    0.75417E-01   -0.41447E-01  9456   0.733E+00    0.182E+00
DAV:   3    -0.258778389627E+03    0.45474E-01   -0.84507E-02  9400   0.331E+00    0.663E-01
DAV:   4    -0.258775072914E+03    0.33167E-02   -0.22459E-02  8560   0.527E-01    0.685E-01
DAV:   5    -0.258775390212E+03   -0.31730E-03   -0.18474E-03  8824   0.189E-01    0.659E-01
DAV:   6    -0.258775537748E+03   -0.14754E-03   -0.15693E-04  9328   0.663E-02    0.416E-01
DAV:   7    -0.258775479628E+03    0.58120E-04   -0.89675E-04  8664   0.149E-01    0.342E-01
DAV:   8    -0.258775460136E+03    0.19492E-04   -0.18195E-04  7688   0.488E-02    0.200E-01
DAV:   9    -0.258775461063E+03   -0.92659E-06   -0.60359E-06  4392   0.193E-02
   1 F= -.25877546E+03 E0= -.25877546E+03  d E =-.111518E-51

Y2TiH9, as DFT relaxed it:
P-1; a 6.975, b 7.278, c 9.195, α 100.2, β 112.1, γ 104.4
Y 2i 0.363 0.948 0.754
Y 2i 0.138 0.057 0.242
Y 2i 0.345 0.647 0.367
Y 2i 0.156 0.356 0.632
Ti 2i 0.132 0.667 0.939
Ti 2i 0.367 0.344 0.037
H 2i 0.179 0.906 0.903
H 2i 0.018 0.878 0.603
H 2i 0.190 0.657 0.767
H 2i 0.192 0.170 0.813
H 2i 0.346 0.510 0.908
H 2i 0.455 0.812 0.003
H 2i 0.105 0.344 0.229
H 2i 0.046 0.186 0.003
H 2i 0.380 0.170 0.160
H 2i 0.166 0.493 0.072
H 2i 0.294 0.832 0.175
H 2i 0.480 0.113 0.402
H 2i 0.173 0.618 0.526
H 2i 0.493 0.481 0.256
H 2i 0.331 0.368 0.461
H 2i 0.646 0.832 0.375
H 2i 0.842 0.151 0.607
H 2i 0.006 0.425 0.794
Y has 10 or 11 H at 2.12–2.54 Å; Ti has 8 or 9 H at 1.76–2.12 Å; Ti–Ti contacts of 2.91 Å.

The relaxation of Y2TiH9 on the coarser k-mesh, printed by the script:
step   energy/eV  volume/Å³  force/(eV/Å)  pressure/GPa  cycles
   1  -370.88579    394.891        0.4297         0.983       9
   2  -370.98824    399.714        0.1113         0.041      12
   3  -370.98897    400.613        0.0752        -0.126      11
   4  -370.99589    400.182        0.0308        -0.015      11
   5  -371.06508    400.182        0.1924         -0.08      10
   6  -371.07855    399.662        0.0577         0.092      10
   7  -371.08086    399.731        0.0362         0.046      11

VASP's OSZICAR for Y2TiH9, on the final 6×5×4 k-mesh:
       N       E                     dE             d eps       ncg     rms          rms(c)
DAV:   1    -0.371283141222E+03   -0.37128E+03   -0.49289E+00 24928   0.113E+01    0.325E+00
DAV:   2    -0.371413269597E+03   -0.13013E+00   -0.11976E+00 30528   0.103E+01    0.451E+00
DAV:   3    -0.371088223812E+03    0.32505E+00   -0.72726E-01 29624   0.680E+00    0.112E+00
DAV:   4    -0.371091569663E+03   -0.33459E-02   -0.56610E-02 31760   0.127E+00    0.925E-01
DAV:   5    -0.371090839835E+03    0.72983E-03   -0.13597E-02 31016   0.565E-01    0.930E-01
DAV:   6    -0.371091449311E+03   -0.60948E-03   -0.12593E-03 31928   0.266E-01    0.660E-01
DAV:   7    -0.371091541146E+03   -0.91835E-04   -0.12866E-03 30328   0.189E-01    0.373E-01
DAV:   8    -0.371091440563E+03    0.10058E-03   -0.38034E-04 31544   0.110E-01    0.110E-01
DAV:   9    -0.371091442976E+03   -0.24122E-05   -0.14630E-05 18936   0.280E-02
   1 F= -.37109144E+03 E0= -.37108084E+03  d E =-.211989E-01

TiH2, as DFT relaxed it:
I4/mmm; a 3.187, b 3.187, c 4.167, α 90.0, β 90.0, γ 90.0
Ti 2a 0.000 0.000 0.000
H 4d 0.500 0.000 0.250
Ti has 8 H at 1.90 Å.

The relaxation of TiH2 on the coarser k-mesh, printed by the script:
step  energy/eV  volume/Å³  force/(eV/Å)  pressure/GPa  cycles
   1  -23.42497      21.57             0        -2.792       7
   2  -23.42082     20.906             0         1.291       8
   3  -23.42722     21.002             0         1.273       8
   4  -23.42872     21.159             0        -0.026       8

VASP's OSZICAR for TiH2, on the final 13×13×15 k-mesh:
       N       E                     dE             d eps       ncg     rms          rms(c)
DAV:   1    -0.234324382604E+02   -0.23432E+02   -0.23326E-01 41348   0.600E+00    0.445E-01
DAV:   2    -0.234315134297E+02    0.92483E-03   -0.40146E-03 43944   0.145E+00    0.192E-01
DAV:   3    -0.234318107659E+02   -0.29734E-03   -0.46030E-04 42288   0.194E-01    0.101E-01
DAV:   4    -0.234320189785E+02   -0.20821E-03   -0.21056E-04 42688   0.139E-01    0.143E-02
DAV:   5    -0.234320236631E+02   -0.46846E-05   -0.79517E-06 43096   0.446E-02    0.567E-03
DAV:   6    -0.234320244736E+02   -0.81057E-06   -0.42416E-07 24936   0.128E-02
   1 F= -.23432024E+02 E0= -.23429687E+02  d E =-.467545E-02

H, as DFT relaxed it:
I4/mmm; a 3.259, b 3.259, c 4.377, α 90.0, β 90.0, γ 90.0
H 4e 0.000 0.000 0.915
H–H contacts of 0.74 Å.

The relaxation of H on the coarser k-mesh, printed by the script:
step  energy/eV  volume/Å³  force/(eV/Å)  pressure/GPa  cycles
   1   -6.82099     34.557         0.032         -0.14       6
   2   -6.82119      33.87        0.0397        -0.134       6
   3   -6.82227     30.466        0.0217        -0.165       7
   4   -6.82317     26.447        0.0474        -0.107       7
   5   -6.82291     23.083        0.0153        -0.062       7
   6   -6.82331     23.448         0.062         -0.21       7
   7    -6.8239     23.704        0.0618        -0.221       7
   8   -6.82457     23.998        0.0832        -0.002       7
   9   -6.82453     23.014        0.0887         0.046       7
  10   -6.82455     22.412        0.0557         0.019       7
  11   -6.82479     22.331        0.0731          0.05       7
  12    -6.8253       22.6         0.022        -0.061       7
  13   -6.82558     22.986        0.0353        -0.061       7
  14   -6.82573     23.313        0.0418        -0.207       7
  15   -6.82569     23.245        0.0017        -0.133       7

VASP's OSZICAR for H, on the final 13×13×14 k-mesh:
       N       E                     dE             d eps       ncg     rms          rms(c)
DAV:   1    -0.682544069480E+01   -0.68254E+01   -0.38290E-02 18104   0.843E-01    0.783E-02
DAV:   2    -0.682555793001E+01   -0.11724E-03   -0.34607E-04 23494   0.702E-02    0.542E-02
DAV:   3    -0.682563457617E+01   -0.76646E-04   -0.16135E-04 18746   0.566E-02    0.111E-02
DAV:   4    -0.682563141977E+01    0.31564E-05   -0.13523E-05 18722   0.160E-02    0.620E-03
DAV:   5    -0.682563336910E+01   -0.19493E-05   -0.34270E-06 20312   0.896E-03    0.998E-04
DAV:   6    -0.682563335260E+01    0.16502E-07   -0.69271E-08 20978   0.119E-03
   1 F= -.68256334E+01 E0= -.68256334E+01  d E =-.284633E-10

The lowest states of the two searches for Y3TiH13, in the potential:
group  atoms  Å³/atom  meV/atom
P-1       34     8.22       0.0
P-1       34     8.22       0.0
P1        34     8.19       2.1
P-1       34     8.14       2.6
P1        34     8.16       4.1
P1        34     8.16       4.5
Pc        34     8.03       4.6
P21       34     8.03       4.6
Cm        34     8.05       6.1
P1        34     8.16       7.6
P1        34     8.17       7.7
P2        34     8.27       7.9

The lowest of them:
P-1; a 3.641, b 6.142, c 12.546, α 94.0, β 92.7, γ 91.5
Y 2i 0.015 0.855 0.630
Y 2i 0.491 0.273 0.099
Y 2i 0.517 0.356 0.631
Ti 2i 0.117 0.223 0.858
H 2i 0.037 0.487 0.140
H 2i 0.671 0.934 0.047
H 2i 0.384 0.413 0.797
H 2i 0.027 0.195 0.711
H 2i 0.572 0.119 0.819
H 2i 0.040 0.910 0.822
H 2i 0.414 0.392 0.943
H 2i 0.533 0.708 0.718
H 2i 0.953 0.258 0.994
H 2i 0.509 0.672 0.548
H 2i 0.978 0.482 0.375
H 2i 0.519 0.017 0.615
H 2i 0.007 0.176 0.548
Y has 11 or 12 H at 2.07–2.49 Å; Ti has 8 H at 1.74–1.95 Å.

The lowest states of the two searches for Y4TiH16, in the potential:
group  atoms  Å³/atom  meV/atom
P1        42     8.45       0.0
P1        42     8.44       0.0
P-1       42     8.47       4.4
P1        42     8.59       7.5
P1        42     8.59       7.5
P1        42     8.36      10.7
P1        42     8.47      11.7
P1        42     8.47      11.8
P1        42     8.43      12.4
P1        21     8.37      13.6
P1        42     8.58      14.2
C2        21     8.65      14.7

The lowest of them:
P1; a 7.062, b 7.272, c 7.341, α 86.3, β 76.0, γ 75.8
Y 0.504 0.703 0.149
Y 0.428 0.297 0.852
Y 0.603 0.150 0.300
Y 0.828 0.857 0.695
Y 0.004 0.700 0.145
Y 0.928 0.304 0.856
Y 0.101 0.140 0.311
Y 0.326 0.856 0.701
Ti 0.219 0.508 0.524
Ti 0.737 0.494 0.477
H 0.878 0.945 0.379
H 0.050 0.057 0.624
H 0.810 0.611 0.974
H 0.599 0.374 0.043
H 0.394 0.143 0.121
H 0.532 0.861 0.883
H 0.204 0.879 0.160
H 0.216 0.108 0.880
H 0.031 0.852 0.877
H 0.291 0.295 0.383
H 0.255 0.572 0.273
H 0.216 0.311 0.676
H 0.295 0.563 0.718
H 0.661 0.439 0.281
H 0.425 0.636 0.463
H 0.476 0.368 0.538
H 0.727 0.122 0.843
H 0.385 0.955 0.386
H 0.330 0.629 0.961
H 0.120 0.398 0.020
H 0.899 0.150 0.125
H 0.633 0.708 0.617
H 0.712 0.895 0.122
H 0.546 0.048 0.618
H 0.932 0.632 0.462
H 0.785 0.238 0.462
H 0.712 0.691 0.324
H 0.675 0.430 0.728
H 0.015 0.566 0.720
H 0.940 0.436 0.282
H 0.135 0.765 0.539
H 0.972 0.366 0.541
Y has 10 or 11 H at 2.12–2.47 Å; Ti has 8 H at 1.74–1.87 Å.

The lowest states of the two searches for Y3Ti2H17, in the potential:
group   atoms  Å³/atom  meV/atom
P-421m     44     8.21       0.0
P2         44     8.13      14.7
Pm         44     8.27      22.0
P-42m      44     8.18      22.6
Cm         44     8.27      31.1
P2/c       44     8.25      32.3
P-1        22     8.42      36.4
P-1        22     8.42      36.4
C2         22     8.36      38.1
P-1        22     8.38      40.3
Pm         44     8.61      45.4
P-1        44     8.36      47.3

The lowest of them:
P-421m; a 6.467, b 6.467, c 8.633, α 90.0, β 90.0, γ 90.0
Y 4e 0.771 0.271 0.366
Y 2a 0.000 0.000 0.000
Ti 4e 0.714 0.786 0.258
H 4e 0.131 0.369 0.396
H 8f 0.761 0.025 0.810
H 8f 0.316 0.560 0.584
H 4e 0.287 0.213 0.046
H 8f 0.722 0.533 0.815
H 2c 0.000 0.500 0.683
Y has 12 H at 2.16–2.51 Å; Ti has 9 H at 1.76–2.02 Å.

The lowest states of the two searches for Y2TiH9, in the potential:
group  atoms  Å³/atom  meV/atom
P-1       48     8.23       0.0
P-1       48     8.23       0.0
P-1       48     8.17       1.4
P1        48     8.18       1.6
P1        48     8.18       1.6
P1        48     8.18       2.5
P1        48     8.18       2.5
P1        48     8.32       4.9
P1        48     8.23       4.9
P1        48     8.23       6.3
P-1       24     8.38       6.5
P1        48     8.25       8.2

The lowest of them:
P-1; a 6.961, b 7.249, c 9.145, α 100.1, β 112.3, γ 104.1
Y 2i 0.363 0.947 0.756
Y 2i 0.138 0.058 0.244
Y 2i 0.344 0.646 0.366
Y 2i 0.156 0.356 0.633
Ti 2i 0.137 0.668 0.941
Ti 2i 0.361 0.341 0.037
H 2i 0.178 0.906 0.902
H 2i 0.019 0.876 0.601
H 2i 0.187 0.657 0.764
H 2i 0.192 0.166 0.811
H 2i 0.345 0.510 0.907
H 2i 0.451 0.815 0.000
H 2i 0.101 0.346 0.230
H 2i 0.044 0.184 0.003
H 2i 0.372 0.159 0.155
H 2i 0.170 0.495 0.075
H 2i 0.293 0.832 0.175
H 2i 0.481 0.112 0.403
H 2i 0.173 0.617 0.525
H 2i 0.495 0.474 0.262
H 2i 0.331 0.367 0.461
H 2i 0.644 0.831 0.373
H 2i 0.842 0.151 0.607
H 2i 0.008 0.422 0.800
Y has 10 or 11 H at 2.11–2.51 Å; Ti has 8 or 9 H at 1.76–2.11 Å; Ti–Ti contacts of 2.98 Å.

The lowest of them:
R-3m; a 3.516, b 3.516, c 27.183, α 90.0, β 90.0, γ 120.0
Y 6c 0.667 0.333 0.107
Ti 3a 0.000 0.000 0.000
H 6c 0.333 0.667 0.112
H 6c 0.000 0.000 0.068
H 6c 0.667 0.333 0.019
H 6c 0.000 0.000 0.145
Y has 11 H at 2.04–2.40 Å; Ti has 8 H at 1.86–2.09 Å.

The lowest states of the two searches for YTiH6, in the potential:
group  atoms  Å³/atom  meV/atom
Pnma      32     7.92       0.0
Pnma      32     7.92       0.0
P-1       32     7.71       5.5
P-1       32     7.69       7.7
P21/m     16     7.95      10.1
P-1       16     7.96      10.1
P1        32     7.98      11.0
P1        32     7.98      11.0
P-1       32     7.56      11.7
P-1       32     7.56      11.7
P1        32     7.95      12.5
Cc        16     8.95      13.7

The lowest of them:
Pnma; a 9.176, b 4.502, c 6.137, α 90.0, β 90.0, γ 90.0
Y 4c 0.684 0.750 0.897
Ti 4c 0.442 0.250 0.623
H 8d 0.653 0.498 0.204
H 8d 0.605 0.010 0.595
H 4c 0.746 0.750 0.449
H 4c 0.029 0.250 0.607
Y has 11 H at 2.21–2.53 Å; Ti has 8 H at 1.78–1.85 Å; Ti–Ti contacts of 2.91 Å.

The lowest states of the two searches for Y2TiH12Pb, in the potential:
group  atoms  Å³/atom  meV/atom
P1        64    11.42       0.0
P1        64    11.35       1.2
P1        64    11.37       2.1
P1        64    12.15       2.9
P1        64    11.29       5.1
P1        64    11.19       9.4
P1        32     9.45      58.1
P1        32     9.42      60.3
P1        64     9.86      63.9
P1        32     9.50      64.4
P1        64     9.93      67.4
P1        32     9.73      67.6

The lowest of them:
P1; a 6.143, b 6.752, c 17.728, α 86.3, β 85.0, γ 89.9
Y 0.211 0.366 0.560
Y 0.645 0.544 0.912
Y 0.152 0.791 0.918
Y 0.530 0.333 0.734
Y 0.636 0.057 0.923
Y 0.023 0.081 0.736
Y 0.713 0.101 0.551
Y 0.532 0.826 0.733
Ti 0.066 0.584 0.737
Ti 0.671 0.612 0.561
Ti 0.192 0.853 0.575
Ti 0.120 0.301 0.896
H 0.200 0.343 0.682
H 0.860 0.391 0.564
H 0.326 0.877 0.192
H 0.295 0.506 0.925
H 0.703 0.088 0.674
H 0.291 0.880 0.233
H 0.569 0.301 0.988
H 0.632 0.565 0.794
H 0.081 0.611 0.625
H 0.527 0.371 0.608
H 0.972 0.479 0.962
H 0.186 0.792 0.791
H 0.687 0.594 0.665
H 0.951 0.531 0.188
H 0.167 0.210 0.133
H 0.447 0.775 0.979
H 0.381 0.642 0.539
H 0.150 0.222 0.092
H 0.033 0.057 0.857
H 0.350 0.076 0.754
H 0.367 0.082 0.541
H 0.620 0.834 0.495
H 0.994 0.564 0.848
H 0.347 0.584 0.717
H 0.193 0.840 0.681
H 0.774 0.154 0.212
H 0.138 0.764 0.061
H 0.961 0.118 0.966
H 0.569 0.403 0.499
H 0.021 0.796 0.058
H 0.814 0.795 0.943
H 0.491 0.820 0.859
H 0.039 0.089 0.606
H 0.656 0.165 0.205
H 0.833 0.299 0.875
H 0.872 0.795 0.746
H 0.519 0.833 0.606
H 0.514 0.496 0.116
H 0.618 0.937 0.067
H 0.284 0.084 0.939
H 0.882 0.821 0.566
H 0.658 0.042 0.069
H 0.453 0.294 0.860
H 0.166 0.345 0.791
H 0.984 0.577 0.223
H 0.526 0.556 0.149
H 0.690 0.072 0.796
H 0.875 0.367 0.727
Pb 0.110 0.127 0.404
Pb 0.637 0.395 0.381
Pb 0.637 0.881 0.379
Pb 0.073 0.654 0.422
Y has 8 to 11 H at 2.05–2.44 Å; Ti has 7 to 9 H at 1.73–2.13 Å; Pb has 0 or 1 H at 2.06–2.10 Å; H–H contacts of 0.74–0.75 Å.

The lowest states of the two searches for Y2TiH8Pb, in the potential:
group  atoms  Å³/atom  meV/atom
P1        48    10.64       0.0
P1        48    10.64       0.0
P1        48    10.63       0.4
P1        48    10.63       0.4
Pm        48    10.63       0.4
Pm        48    10.63       0.4
P1        48    10.66       1.5
P1        48    10.57       1.5
P1        48    10.75       2.2
P1        48    10.75       2.2
P1        48    10.70       6.1
P1        48    10.53       6.3

The lowest of them:
P1; a 5.130, b 10.102, c 10.178, α 89.9, β 89.9, γ 75.6
Y 0.637 0.666 0.494
Y 0.787 0.383 0.749
Y 0.152 0.671 0.733
Y 0.280 0.390 0.495
Y 0.650 0.647 0.995
Y 0.795 0.379 0.255
Y 0.153 0.669 0.248
Y 0.289 0.398 0.996
Ti 0.388 0.172 0.749
Ti 0.555 0.861 0.752
Ti 0.391 0.174 0.242
Ti 0.552 0.860 0.237
H 0.542 0.278 0.850
H 0.350 0.816 0.620
H 0.968 0.526 0.621
H 0.190 0.663 0.501
H 0.359 0.786 0.867
H 0.822 0.777 0.864
H 0.452 0.525 0.851
H 0.851 0.362 0.481
H 0.147 0.292 0.654
H 0.806 0.804 0.621
H 0.129 0.268 0.862
H 0.981 0.525 0.857
H 0.495 0.014 0.646
H 0.571 0.258 0.631
H 0.622 0.672 0.727
H 0.475 0.514 0.622
H 0.582 0.246 0.365
H 0.361 0.788 0.120
H 0.974 0.519 0.134
H 0.184 0.639 0.007
H 0.346 0.813 0.368
H 0.809 0.801 0.364
H 0.471 0.517 0.369
H 0.750 0.404 0.982
H 0.126 0.262 0.126
H 0.818 0.778 0.124
H 0.204 0.336 0.302
H 0.967 0.532 0.370
H 0.501 0.014 0.343
H 0.550 0.280 0.141
H 0.619 0.673 0.259
H 0.471 0.517 0.141
Pb 0.966 0.023 0.772
Pb 0.117 0.092 0.486
Pb 0.964 0.021 0.207
Pb 0.469 0.027 0.994
Y has 9 to 11 H at 2.09–2.59 Å; Ti has 5 or 6 H at 1.79–1.88 Å; Pb has 0 to 9 H at 2.42–3.07 Å; Ti–Pb contacts of 2.87–2.90 Å.
